# Phonons of S206 in DFT: MoXeO3

Calculated with VASP (r²SCAN+rVV10) and phonopy.

## The displacements

| Run | Atom | Displacement (Å) | Energy above the undisplaced cell (meV) | Restoring force over displacement (eV/Å²) | Electronic steps |
| --- | --- | --- | --- | --- | --- |
| 1 | O 1 | 0.0200 −0.0001 −0.0000 | 1.71 | 8.363 | 10 |
| 2 | O 1 | 0.0030 0.0198 0.0000 | 2.64 | 13.998 | 10 |
| 3 | O 1 | 0.0041 0.0055 0.0188 | 2.52 | 11.996 | 10 |
| 4 | O 2 | 0.0200 −0.0001 −0.0000 | 1.66 | 8.570 | 10 |
| 5 | O 2 | 0.0030 0.0198 0.0000 | 2.63 | 14.029 | 10 |
| 6 | O 2 | 0.0041 0.0055 0.0188 | 4.41 | 23.020 | 10 |
| 7 | O 3 | 0.0200 −0.0001 −0.0000 | 1.77 | 8.705 | 10 |
| 8 | O 3 | 0.0030 0.0198 0.0000 | 5.80 | 28.915 | 10 |
| 9 | O 3 | 0.0041 0.0055 0.0188 | 3.51 | 19.147 | 10 |
| 10 | O 4 | 0.0200 −0.0001 −0.0000 | 1.75 | 8.869 | 10 |
| 11 | O 4 | 0.0030 0.0198 0.0000 | 5.93 | 28.890 | 10 |
| 12 | O 4 | 0.0041 0.0055 0.0188 | 1.96 | 8.803 | 10 |
| 13 | O 5 | 0.0200 −0.0001 −0.0000 | 2.57 | 13.393 | 10 |
| 14 | O 5 | 0.0030 0.0198 0.0000 | 1.81 | 9.568 | 10 |
| 15 | O 5 | 0.0041 0.0055 0.0188 | 4.31 | 22.421 | 10 |
| 16 | O 6 | 0.0200 −0.0001 −0.0000 | 2.65 | 13.298 | 10 |
| 17 | O 6 | 0.0030 0.0198 0.0000 | 1.91 | 9.532 | 10 |
| 18 | O 6 | 0.0041 0.0055 0.0188 | 2.58 | 12.399 | 10 |
| 19 | O 7 | 0.0200 −0.0001 −0.0000 | 1.77 | 8.976 | 10 |
| 20 | O 7 | 0.0030 0.0198 0.0000 | 5.20 | 25.665 | 10 |
| 21 | O 7 | 0.0041 0.0055 0.0188 | 2.71 | 14.314 | 10 |
| 22 | O 8 | 0.0200 −0.0001 −0.0000 | 1.70 | 9.441 | 10 |
| 23 | O 8 | 0.0030 0.0198 0.0000 | 5.30 | 25.246 | 10 |
| 24 | O 8 | 0.0041 0.0055 0.0188 | 6.17 | 29.647 | 10 |
| 25 | O 9 | 0.0200 −0.0001 −0.0000 | 7.00 | 33.195 | 10 |
| 26 | O 9 | 0.0030 0.0198 0.0000 | 0.70 | 4.097 | 10 |
| 27 | O 9 | 0.0041 0.0055 0.0188 | 2.77 | 15.364 | 11 |
| 28 | O 10 | 0.0200 −0.0001 −0.0000 | 6.80 | 33.396 | 10 |
| 29 | O 10 | 0.0030 0.0198 0.0000 | 0.78 | 3.899 | 10 |
| 30 | O 10 | 0.0041 0.0055 0.0188 | 5.69 | 27.920 | 10 |
| 31 | O 11 | 0.0200 −0.0001 −0.0000 | 5.17 | 25.832 | 10 |
| 32 | O 11 | 0.0030 0.0198 0.0000 | 2.56 | 12.779 | 10 |
| 33 | O 11 | 0.0041 0.0055 0.0188 | 3.54 | 18.711 | 10 |
| 34 | O 12 | 0.0200 −0.0001 −0.0000 | 5.25 | 26.310 | 10 |
| 35 | O 12 | 0.0030 0.0198 0.0000 | 2.52 | 12.921 | 10 |
| 36 | O 12 | 0.0041 0.0055 0.0188 | 1.88 | 8.405 | 10 |
| 37 | O 13 | 0.0200 −0.0001 −0.0000 | 1.60 | 8.560 | 10 |
| 38 | O 13 | 0.0030 0.0198 0.0000 | 2.69 | 14.053 | 10 |
| 39 | O 13 | 0.0041 0.0055 0.0188 | 2.56 | 12.054 | 10 |
| 40 | O 14 | 0.0200 −0.0001 −0.0000 | 1.72 | 8.578 | 10 |
| 41 | O 14 | 0.0030 0.0198 0.0000 | 2.64 | 14.092 | 10 |
| 42 | O 14 | 0.0041 0.0055 0.0188 | 4.37 | 22.943 | 10 |
| 43 | O 15 | 0.0200 −0.0001 −0.0000 | 1.53 | 8.789 | 10 |
| 44 | O 15 | 0.0030 0.0198 0.0000 | 5.94 | 29.320 | 10 |
| 45 | O 15 | 0.0041 0.0055 0.0188 | 3.74 | 19.120 | 10 |
| 46 | O 16 | 0.0200 −0.0001 −0.0000 | 1.74 | 8.727 | 10 |
| 47 | O 16 | 0.0030 0.0198 0.0000 | 5.71 | 28.983 | 10 |
| 48 | O 16 | 0.0041 0.0055 0.0188 | 1.94 | 8.812 | 10 |
| 49 | O 17 | 0.0200 −0.0001 −0.0000 | 2.54 | 13.203 | 10 |
| 50 | O 17 | 0.0030 0.0198 0.0000 | 1.78 | 9.587 | 10 |
| 51 | O 17 | 0.0041 0.0055 0.0188 | 4.22 | 21.910 | 10 |
| 52 | O 18 | 0.0200 −0.0001 −0.0000 | 2.55 | 13.312 | 10 |
| 53 | O 18 | 0.0030 0.0198 0.0000 | 1.81 | 9.587 | 10 |
| 54 | O 18 | 0.0041 0.0055 0.0188 | 2.60 | 12.312 | 10 |
| 55 | O 19 | 0.0200 −0.0001 −0.0000 | 1.71 | 9.319 | 10 |
| 56 | O 19 | 0.0030 0.0198 0.0000 | 5.17 | 25.383 | 10 |
| 57 | O 19 | 0.0041 0.0055 0.0188 | 2.74 | 14.250 | 10 |
| 58 | O 20 | 0.0200 −0.0001 −0.0000 | 1.72 | 9.308 | 10 |
| 59 | O 20 | 0.0030 0.0198 0.0000 | 5.14 | 24.913 | 10 |
| 60 | O 20 | 0.0041 0.0055 0.0188 | 6.18 | 30.016 | 10 |
| 61 | O 21 | 0.0200 −0.0001 −0.0000 | 6.99 | 33.547 | 10 |
| 62 | O 21 | 0.0030 0.0198 0.0000 | 1.05 | 3.970 | 10 |
| 63 | O 21 | 0.0041 0.0055 0.0188 | 2.67 | 15.205 | 10 |
| 64 | O 22 | 0.0200 −0.0001 −0.0000 | 6.96 | 32.918 | 10 |
| 65 | O 22 | 0.0030 0.0198 0.0000 | 0.70 | 4.017 | 10 |
| 66 | O 22 | 0.0041 0.0055 0.0188 | 6.02 | 28.195 | 10 |
| 67 | O 23 | 0.0200 −0.0001 −0.0000 | 5.22 | 25.762 | 10 |
| 68 | O 23 | 0.0030 0.0198 0.0000 | 2.50 | 12.968 | 10 |
| 69 | O 23 | 0.0041 0.0055 0.0188 | 3.69 | 18.871 | 10 |
| 70 | O 24 | 0.0200 −0.0001 −0.0000 | 5.19 | 25.676 | 10 |
| 71 | O 24 | 0.0030 0.0198 0.0000 | 2.59 | 12.793 | 10 |
| 72 | O 24 | 0.0041 0.0055 0.0188 | 1.89 | 8.283 | 10 |
| 73 | O 25 | 0.0200 −0.0001 −0.0000 | 1.66 | 8.512 | 10 |
| 74 | O 25 | 0.0030 0.0198 0.0000 | 2.71 | 14.089 | 10 |
| 75 | O 25 | 0.0041 0.0055 0.0188 | 2.47 | 11.960 | 10 |
| 76 | O 26 | 0.0200 −0.0001 −0.0000 | 1.65 | 8.389 | 10 |
| 77 | O 26 | 0.0030 0.0198 0.0000 | 2.66 | 14.003 | 10 |
| 78 | O 26 | 0.0041 0.0055 0.0188 | 4.49 | 23.023 | 10 |
| 79 | O 27 | 0.0200 −0.0001 −0.0000 | 1.71 | 8.867 | 10 |
| 80 | O 27 | 0.0030 0.0198 0.0000 | 5.87 | 28.975 | 10 |
| 81 | O 27 | 0.0041 0.0055 0.0188 | 3.72 | 19.195 | 10 |
| 82 | O 28 | 0.0200 −0.0001 −0.0000 | 1.73 | 8.875 | 10 |
| 83 | O 28 | 0.0030 0.0198 0.0000 | 5.99 | 29.334 | 10 |
| 84 | O 28 | 0.0041 0.0055 0.0188 | 2.00 | 8.969 | 10 |
| 85 | O 29 | 0.0200 −0.0001 −0.0000 | 2.63 | 13.318 | 10 |
| 86 | O 29 | 0.0030 0.0198 0.0000 | 1.80 | 9.498 | 10 |
| 87 | O 29 | 0.0041 0.0055 0.0188 | 4.27 | 22.048 | 10 |
| 88 | O 30 | 0.0200 −0.0001 −0.0000 | 2.58 | 13.147 | 10 |
| 89 | O 30 | 0.0030 0.0198 0.0000 | 1.92 | 9.682 | 10 |
| 90 | O 30 | 0.0041 0.0055 0.0188 | 2.56 | 12.337 | 10 |
| 91 | O 31 | 0.0200 −0.0001 −0.0000 | 1.59 | 9.416 | 10 |
| 92 | O 31 | 0.0030 0.0198 0.0000 | 5.29 | 24.887 | 10 |
| 93 | O 31 | 0.0041 0.0055 0.0188 | 2.53 | 14.511 | 11 |
| 94 | O 32 | 0.0200 −0.0001 −0.0000 | 1.82 | 9.061 | 10 |
| 95 | O 32 | 0.0030 0.0198 0.0000 | 5.24 | 25.785 | 10 |
| 96 | O 32 | 0.0041 0.0055 0.0188 | 6.03 | 29.818 | 10 |
| 97 | O 33 | 0.0200 −0.0001 −0.0000 | 6.73 | 33.011 | 10 |
| 98 | O 33 | 0.0030 0.0198 0.0000 | 0.72 | 3.947 | 10 |
| 99 | O 33 | 0.0041 0.0055 0.0188 | 2.92 | 15.556 | 10 |
| 100 | O 34 | 0.0200 −0.0001 −0.0000 | 6.91 | 33.312 | 10 |
| 101 | O 34 | 0.0030 0.0198 0.0000 | 0.75 | 4.052 | 10 |
| 102 | O 34 | 0.0041 0.0055 0.0188 | 5.74 | 27.767 | 10 |
| 103 | O 35 | 0.0200 −0.0001 −0.0000 | 5.41 | 26.139 | 10 |
| 104 | O 35 | 0.0030 0.0198 0.0000 | 2.55 | 12.840 | 10 |
| 105 | O 35 | 0.0041 0.0055 0.0188 | 3.68 | 18.783 | 10 |
| 106 | O 36 | 0.0200 −0.0001 −0.0000 | 5.27 | 25.851 | 10 |
| 107 | O 36 | 0.0030 0.0198 0.0000 | 2.61 | 13.003 | 10 |
| 108 | O 36 | 0.0041 0.0055 0.0188 | 1.86 | 8.343 | 10 |
| 109 | Mo 37 | 0.0200 −0.0001 −0.0000 | 11.06 | 56.475 | 11 |
| 110 | Mo 37 | 0.0030 0.0198 0.0000 | 6.82 | 33.804 | 10 |
| 111 | Mo 37 | 0.0041 0.0055 0.0188 | 9.25 | 43.644 | 10 |
| 112 | Mo 38 | 0.0200 −0.0001 −0.0000 | 11.11 | 56.534 | 10 |
| 113 | Mo 38 | 0.0030 0.0198 0.0000 | 6.82 | 34.033 | 10 |
| 114 | Mo 38 | 0.0041 0.0055 0.0188 | 9.64 | 50.239 | 10 |
| 115 | Mo 39 | 0.0200 −0.0001 −0.0000 | 7.13 | 34.168 | 10 |
| 116 | Mo 39 | 0.0030 0.0198 0.0000 | 10.64 | 54.320 | 10 |
| 117 | Mo 39 | 0.0041 0.0055 0.0188 | 9.17 | 43.532 | 10 |
| 118 | Mo 40 | 0.0200 −0.0001 −0.0000 | 7.12 | 34.562 | 10 |
| 119 | Mo 40 | 0.0030 0.0198 0.0000 | 10.90 | 54.115 | 10 |
| 120 | Mo 40 | 0.0041 0.0055 0.0188 | 9.79 | 50.508 | 10 |
| 121 | Mo 41 | 0.0200 −0.0001 −0.0000 | 11.41 | 56.947 | 10 |
| 122 | Mo 41 | 0.0030 0.0198 0.0000 | 6.73 | 33.931 | 10 |
| 123 | Mo 41 | 0.0041 0.0055 0.0188 | 8.85 | 43.782 | 10 |
| 124 | Mo 42 | 0.0200 −0.0001 −0.0000 | 11.07 | 56.516 | 11 |
| 125 | Mo 42 | 0.0030 0.0198 0.0000 | 6.80 | 33.853 | 10 |
| 126 | Mo 42 | 0.0041 0.0055 0.0188 | 9.69 | 50.123 | 11 |
| 127 | Mo 43 | 0.0200 −0.0001 −0.0000 | 6.68 | 34.003 | 10 |
| 128 | Mo 43 | 0.0030 0.0198 0.0000 | 10.85 | 54.612 | 10 |
| 129 | Mo 43 | 0.0041 0.0055 0.0188 | 8.83 | 43.199 | 10 |
| 130 | Mo 44 | 0.0200 −0.0001 −0.0000 | 6.96 | 34.019 | 10 |
| 131 | Mo 44 | 0.0030 0.0198 0.0000 | 10.79 | 54.374 | 10 |
| 132 | Mo 44 | 0.0041 0.0055 0.0188 | 9.83 | 50.373 | 11 |
| 133 | Mo 45 | 0.0200 −0.0001 −0.0000 | 11.05 | 56.472 | 10 |
| 134 | Mo 45 | 0.0030 0.0198 0.0000 | 6.85 | 33.974 | 10 |
| 135 | Mo 45 | 0.0041 0.0055 0.0188 | 8.92 | 43.821 | 10 |
| 136 | Mo 46 | 0.0200 −0.0001 −0.0000 | 11.30 | 56.806 | 11 |
| 137 | Mo 46 | 0.0030 0.0198 0.0000 | 6.87 | 33.956 | 10 |
| 138 | Mo 46 | 0.0041 0.0055 0.0188 | 9.80 | 50.092 | 11 |
| 139 | Mo 47 | 0.0200 −0.0001 −0.0000 | 6.98 | 34.457 | 10 |
| 140 | Mo 47 | 0.0030 0.0198 0.0000 | 10.80 | 54.175 | 10 |
| 141 | Mo 47 | 0.0041 0.0055 0.0188 | 8.89 | 43.120 | 10 |
| 142 | Mo 48 | 0.0200 −0.0001 −0.0000 | 6.81 | 34.076 | 10 |
| 143 | Mo 48 | 0.0030 0.0198 0.0000 | 10.96 | 54.541 | 10 |
| 144 | Mo 48 | 0.0041 0.0055 0.0188 | 9.88 | 50.501 | 10 |
| 145 | Xe 49 | 0.0200 −0.0001 −0.0000 | 0.32 | 1.517 | 10 |
| 146 | Xe 49 | 0.0030 0.0198 0.0000 | 0.24 | 0.649 | 10 |
| 147 | Xe 49 | 0.0041 0.0055 0.0188 | 0.09 | 0.729 | 10 |
| 148 | Xe 50 | 0.0200 −0.0001 −0.0000 | 0.23 | 1.548 | 10 |
| 149 | Xe 50 | 0.0030 0.0198 0.0000 | −0.04 | 0.664 | 10 |
| 150 | Xe 50 | 0.0041 0.0055 0.0188 | 0.17 | 0.688 | 10 |
| 151 | Xe 51 | 0.0200 −0.0001 −0.0000 | 0.20 | 1.467 | 10 |
| 152 | Xe 51 | 0.0030 0.0198 0.0000 | 0.14 | 0.617 | 10 |
| 153 | Xe 51 | 0.0041 0.0055 0.0188 | 0.28 | 0.834 | 10 |
| 154 | Xe 52 | 0.0200 −0.0001 −0.0000 | 0.40 | 1.472 | 10 |
| 155 | Xe 52 | 0.0030 0.0198 0.0000 | 0.09 | 0.685 | 10 |
| 156 | Xe 52 | 0.0041 0.0055 0.0188 | 0.21 | 0.884 | 10 |
| 157 | Xe 53 | 0.0200 −0.0001 −0.0000 | 0.26 | 1.502 | 10 |
| 158 | Xe 53 | 0.0030 0.0198 0.0000 | 0.27 | 0.707 | 10 |
| 159 | Xe 53 | 0.0041 0.0055 0.0188 | −0.10 | 0.637 | 10 |
| 160 | Xe 54 | 0.0200 −0.0001 −0.0000 | 0.37 | 1.499 | 10 |
| 161 | Xe 54 | 0.0030 0.0198 0.0000 | 0.16 | 0.658 | 10 |
| 162 | Xe 54 | 0.0041 0.0055 0.0188 | 0.14 | 0.687 | 10 |
| 163 | Xe 55 | 0.0200 −0.0001 −0.0000 | 0.28 | 1.463 | 10 |
| 164 | Xe 55 | 0.0030 0.0198 0.0000 | 0.28 | 0.708 | 10 |
| 165 | Xe 55 | 0.0041 0.0055 0.0188 | 0.27 | 0.775 | 10 |
| 166 | Xe 56 | 0.0200 −0.0001 −0.0000 | 0.38 | 1.578 | 10 |
| 167 | Xe 56 | 0.0030 0.0198 0.0000 | 0.15 | 0.628 | 10 |
| 168 | Xe 56 | 0.0041 0.0055 0.0188 | 0.02 | 0.550 | 10 |
| 169 | Xe 57 | 0.0200 −0.0001 −0.0000 | 0.33 | 1.528 | 10 |
| 170 | Xe 57 | 0.0030 0.0198 0.0000 | 0.14 | 0.739 | 10 |
| 171 | Xe 57 | 0.0041 0.0055 0.0188 | 0.22 | 0.739 | 10 |
| 172 | Xe 58 | 0.0200 −0.0001 −0.0000 | 0.39 | 1.481 | 10 |
| 173 | Xe 58 | 0.0030 0.0198 0.0000 | 0.14 | 0.698 | 10 |
| 174 | Xe 58 | 0.0041 0.0055 0.0188 | 0.41 | 0.624 | 10 |
| 175 | Xe 59 | 0.0200 −0.0001 −0.0000 | 0.24 | 1.566 | 10 |
| 176 | Xe 59 | 0.0030 0.0198 0.0000 | 0.17 | 0.658 | 10 |
| 177 | Xe 59 | 0.0041 0.0055 0.0188 | 0.23 | 0.606 | 10 |
| 178 | Xe 60 | 0.0200 −0.0001 −0.0000 | 0.25 | 1.452 | 10 |
| 179 | Xe 60 | 0.0030 0.0198 0.0000 | 0.02 | 0.639 | 10 |
| 180 | Xe 60 | 0.0041 0.0055 0.0188 | 0.03 | 0.790 | 10 |
| 181 | O 1 | −0.0200 0.0001 0.0000 | 1.62 | 8.299 | 10 |
| 182 | O 1 | −0.0030 −0.0198 −0.0000 | 3.01 | 14.261 | 10 |
| 183 | O 1 | −0.0041 −0.0055 −0.0188 | 2.26 | 11.919 | 10 |
| 184 | O 2 | −0.0200 0.0001 0.0000 | 1.77 | 8.559 | 10 |
| 185 | O 2 | −0.0030 −0.0198 −0.0000 | 3.04 | 14.302 | 10 |
| 186 | O 2 | −0.0041 −0.0055 −0.0188 | 4.92 | 23.626 | 10 |
| 187 | O 3 | −0.0200 0.0001 0.0000 | 1.70 | 8.656 | 10 |
| 188 | O 3 | −0.0030 −0.0198 −0.0000 | 6.03 | 30.291 | 10 |
| 189 | O 3 | −0.0041 −0.0055 −0.0188 | 4.28 | 19.854 | 10 |
| 190 | O 4 | −0.0200 0.0001 0.0000 | 1.76 | 8.735 | 10 |
| 191 | O 4 | −0.0030 −0.0198 −0.0000 | 5.89 | 30.234 | 10 |
| 192 | O 4 | −0.0041 −0.0055 −0.0188 | 1.56 | 8.809 | 10 |
| 193 | O 5 | −0.0200 0.0001 0.0000 | 2.90 | 13.931 | 10 |
| 194 | O 5 | −0.0030 −0.0198 −0.0000 | 1.94 | 9.226 | 10 |
| 195 | O 5 | −0.0041 −0.0055 −0.0188 | 4.77 | 22.985 | 10 |
| 196 | O 6 | −0.0200 0.0001 0.0000 | 2.77 | 13.816 | 10 |
| 197 | O 6 | −0.0030 −0.0198 −0.0000 | 1.84 | 9.225 | 10 |
| 198 | O 6 | −0.0041 −0.0055 −0.0188 | 2.36 | 12.235 | 10 |
| 199 | O 7 | −0.0200 0.0001 0.0000 | 1.77 | 8.725 | 10 |
| 200 | O 7 | −0.0030 −0.0198 −0.0000 | 4.88 | 24.784 | 10 |
| 201 | O 7 | −0.0041 −0.0055 −0.0188 | 3.00 | 14.218 | 10 |
| 202 | O 8 | −0.0200 0.0001 0.0000 | 2.03 | 9.165 | 10 |
| 203 | O 8 | −0.0030 −0.0198 −0.0000 | 4.64 | 24.443 | 10 |
| 204 | O 8 | −0.0041 −0.0055 −0.0188 | 5.42 | 28.276 | 11 |
| 205 | O 9 | −0.0200 0.0001 0.0000 | 5.91 | 31.342 | 11 |
| 206 | O 9 | −0.0030 −0.0198 −0.0000 | 0.90 | 3.891 | 10 |
| 207 | O 9 | −0.0041 −0.0055 −0.0188 | 3.40 | 15.402 | 10 |
| 208 | O 10 | −0.0200 0.0001 0.0000 | 6.17 | 31.472 | 11 |
| 209 | O 10 | −0.0030 −0.0198 −0.0000 | 0.75 | 3.792 | 10 |
| 210 | O 10 | −0.0041 −0.0055 −0.0188 | 5.23 | 26.615 | 11 |
| 211 | O 11 | −0.0200 0.0001 0.0000 | 5.28 | 26.474 | 10 |
| 212 | O 11 | −0.0030 −0.0198 −0.0000 | 2.57 | 12.881 | 10 |
| 213 | O 11 | −0.0041 −0.0055 −0.0188 | 4.08 | 19.352 | 10 |
| 214 | O 12 | −0.0200 0.0001 0.0000 | 5.40 | 26.941 | 10 |
| 215 | O 12 | −0.0030 −0.0198 −0.0000 | 2.66 | 12.992 | 10 |
| 216 | O 12 | −0.0041 −0.0055 −0.0188 | 1.47 | 8.371 | 10 |
| 217 | O 13 | −0.0200 0.0001 0.0000 | 1.82 | 8.528 | 10 |
| 218 | O 13 | −0.0030 −0.0198 −0.0000 | 2.99 | 14.352 | 10 |
| 219 | O 13 | −0.0041 −0.0055 −0.0188 | 2.25 | 11.972 | 10 |
| 220 | O 14 | −0.0200 0.0001 0.0000 | 1.71 | 8.540 | 10 |
| 221 | O 14 | −0.0030 −0.0198 −0.0000 | 3.04 | 14.326 | 10 |
| 222 | O 14 | −0.0041 −0.0055 −0.0188 | 4.92 | 23.526 | 10 |
| 223 | O 15 | −0.0200 0.0001 0.0000 | 1.96 | 8.693 | 10 |
| 224 | O 15 | −0.0030 −0.0198 −0.0000 | 6.06 | 30.762 | 10 |
| 225 | O 15 | −0.0041 −0.0055 −0.0188 | 4.05 | 19.899 | 10 |
| 226 | O 16 | −0.0200 0.0001 0.0000 | 1.73 | 8.634 | 10 |
| 227 | O 16 | −0.0030 −0.0198 −0.0000 | 6.13 | 30.308 | 10 |
| 228 | O 16 | −0.0041 −0.0055 −0.0188 | 1.59 | 8.830 | 10 |
| 229 | O 17 | −0.0200 0.0001 0.0000 | 2.84 | 13.726 | 10 |
| 230 | O 17 | −0.0030 −0.0198 −0.0000 | 1.99 | 9.285 | 10 |
| 231 | O 17 | −0.0041 −0.0055 −0.0188 | 4.65 | 22.432 | 10 |
| 232 | O 18 | −0.0200 0.0001 0.0000 | 2.88 | 13.865 | 10 |
| 233 | O 18 | −0.0030 −0.0198 −0.0000 | 1.97 | 9.274 | 10 |
| 234 | O 18 | −0.0041 −0.0055 −0.0188 | 2.31 | 12.231 | 10 |
| 235 | O 19 | −0.0200 0.0001 0.0000 | 1.96 | 9.045 | 10 |
| 236 | O 19 | −0.0030 −0.0198 −0.0000 | 4.82 | 24.534 | 10 |
| 237 | O 19 | −0.0041 −0.0055 −0.0188 | 2.95 | 14.192 | 10 |
| 238 | O 20 | −0.0200 0.0001 0.0000 | 1.95 | 9.000 | 10 |
| 239 | O 20 | −0.0030 −0.0198 −0.0000 | 4.67 | 24.136 | 11 |
| 240 | O 20 | −0.0041 −0.0055 −0.0188 | 5.52 | 28.482 | 11 |
| 241 | O 21 | −0.0200 0.0001 0.0000 | 6.04 | 31.613 | 11 |
| 242 | O 21 | −0.0030 −0.0198 −0.0000 | 0.49 | 3.789 | 10 |
| 243 | O 21 | −0.0041 −0.0055 −0.0188 | 3.44 | 15.293 | 10 |
| 244 | O 22 | −0.0200 0.0001 0.0000 | 5.83 | 31.047 | 11 |
| 245 | O 22 | −0.0030 −0.0198 −0.0000 | 0.86 | 3.833 | 10 |
| 246 | O 22 | −0.0041 −0.0055 −0.0188 | 5.00 | 26.932 | 11 |
| 247 | O 23 | −0.0200 0.0001 0.0000 | 5.20 | 26.411 | 10 |
| 248 | O 23 | −0.0030 −0.0198 −0.0000 | 2.71 | 13.069 | 10 |
| 249 | O 23 | −0.0041 −0.0055 −0.0188 | 3.98 | 19.514 | 10 |
| 250 | O 24 | −0.0200 0.0001 0.0000 | 5.20 | 26.319 | 10 |
| 251 | O 24 | −0.0030 −0.0198 −0.0000 | 2.56 | 12.976 | 10 |
| 252 | O 24 | −0.0041 −0.0055 −0.0188 | 1.43 | 8.310 | 10 |
| 253 | O 25 | −0.0200 0.0001 0.0000 | 1.74 | 8.523 | 10 |
| 254 | O 25 | −0.0030 −0.0198 −0.0000 | 2.99 | 14.421 | 10 |
| 255 | O 25 | −0.0041 −0.0055 −0.0188 | 2.31 | 11.936 | 10 |
| 256 | O 26 | −0.0200 0.0001 0.0000 | 1.70 | 8.379 | 10 |
| 257 | O 26 | −0.0030 −0.0198 −0.0000 | 3.00 | 14.253 | 10 |
| 258 | O 26 | −0.0041 −0.0055 −0.0188 | 4.83 | 23.639 | 10 |
| 259 | O 27 | −0.0200 0.0001 0.0000 | 1.81 | 8.758 | 10 |
| 260 | O 27 | −0.0030 −0.0198 −0.0000 | 5.99 | 30.368 | 10 |
| 261 | O 27 | −0.0041 −0.0055 −0.0188 | 4.11 | 19.984 | 10 |
| 262 | O 28 | −0.0200 0.0001 0.0000 | 1.79 | 8.743 | 10 |
| 263 | O 28 | −0.0030 −0.0198 −0.0000 | 6.01 | 30.745 | 10 |
| 264 | O 28 | −0.0041 −0.0055 −0.0188 | 1.58 | 8.937 | 10 |
| 265 | O 29 | −0.0200 0.0001 0.0000 | 2.80 | 13.801 | 10 |
| 266 | O 29 | −0.0030 −0.0198 −0.0000 | 1.93 | 9.174 | 10 |
| 267 | O 29 | −0.0041 −0.0055 −0.0188 | 4.67 | 22.655 | 10 |
| 268 | O 30 | −0.0200 0.0001 0.0000 | 2.78 | 13.664 | 10 |
| 269 | O 30 | −0.0030 −0.0198 −0.0000 | 1.89 | 9.359 | 10 |
| 270 | O 30 | −0.0041 −0.0055 −0.0188 | 2.35 | 12.219 | 10 |
| 271 | O 31 | −0.0200 0.0001 0.0000 | 2.12 | 9.173 | 10 |
| 272 | O 31 | −0.0030 −0.0198 −0.0000 | 4.49 | 24.008 | 11 |
| 273 | O 31 | −0.0041 −0.0055 −0.0188 | 3.30 | 14.562 | 10 |
| 274 | O 32 | −0.0200 0.0001 0.0000 | 1.73 | 8.704 | 10 |
| 275 | O 32 | −0.0030 −0.0198 −0.0000 | 4.90 | 24.902 | 11 |
| 276 | O 32 | −0.0041 −0.0055 −0.0188 | 5.62 | 28.409 | 11 |
| 277 | O 33 | −0.0200 0.0001 0.0000 | 6.11 | 31.200 | 10 |
| 278 | O 33 | −0.0030 −0.0198 −0.0000 | 0.82 | 3.781 | 10 |
| 279 | O 33 | −0.0041 −0.0055 −0.0188 | 3.31 | 15.616 | 10 |
| 280 | O 34 | −0.0200 0.0001 0.0000 | 6.03 | 31.408 | 11 |
| 281 | O 34 | −0.0030 −0.0198 −0.0000 | 0.83 | 3.864 | 10 |
| 282 | O 34 | −0.0041 −0.0055 −0.0188 | 5.12 | 26.541 | 11 |
| 283 | O 35 | −0.0200 0.0001 0.0000 | 5.16 | 26.762 | 10 |
| 284 | O 35 | −0.0030 −0.0198 −0.0000 | 2.61 | 12.983 | 10 |
| 285 | O 35 | −0.0041 −0.0055 −0.0188 | 3.96 | 19.430 | 10 |
| 286 | O 36 | −0.0200 0.0001 0.0000 | 5.18 | 26.448 | 10 |
| 287 | O 36 | −0.0030 −0.0198 −0.0000 | 2.63 | 13.154 | 10 |
| 288 | O 36 | −0.0041 −0.0055 −0.0188 | 1.46 | 8.292 | 10 |
| 289 | Mo 37 | −0.0200 0.0001 0.0000 | 11.62 | 56.918 | 10 |
| 290 | Mo 37 | −0.0030 −0.0198 −0.0000 | 6.73 | 33.950 | 10 |
| 291 | Mo 37 | −0.0041 −0.0055 −0.0188 | 8.07 | 42.969 | 11 |
| 292 | Mo 38 | −0.0200 0.0001 0.0000 | 11.57 | 56.906 | 10 |
| 293 | Mo 38 | −0.0030 −0.0198 −0.0000 | 6.80 | 34.117 | 10 |
| 294 | Mo 38 | −0.0041 −0.0055 −0.0188 | 10.49 | 50.413 | 10 |
| 295 | Mo 39 | −0.0200 0.0001 0.0000 | 6.58 | 34.433 | 11 |
| 296 | Mo 39 | −0.0030 −0.0198 −0.0000 | 10.86 | 53.187 | 10 |
| 297 | Mo 39 | −0.0041 −0.0055 −0.0188 | 8.12 | 42.950 | 10 |
| 298 | Mo 40 | −0.0200 0.0001 0.0000 | 6.75 | 34.817 | 10 |
| 299 | Mo 40 | −0.0030 −0.0198 −0.0000 | 10.53 | 53.101 | 10 |
| 300 | Mo 40 | −0.0041 −0.0055 −0.0188 | 10.49 | 50.888 | 10 |
| 301 | Mo 41 | −0.0200 0.0001 0.0000 | 11.46 | 57.466 | 10 |
| 302 | Mo 41 | −0.0030 −0.0198 −0.0000 | 6.86 | 34.063 | 10 |
| 303 | Mo 41 | −0.0041 −0.0055 −0.0188 | 8.52 | 43.072 | 10 |
| 304 | Mo 42 | −0.0200 0.0001 0.0000 | 11.63 | 57.003 | 10 |
| 305 | Mo 42 | −0.0030 −0.0198 −0.0000 | 6.75 | 33.952 | 10 |
| 306 | Mo 42 | −0.0041 −0.0055 −0.0188 | 10.38 | 50.218 | 10 |
| 307 | Mo 43 | −0.0200 0.0001 0.0000 | 6.97 | 34.235 | 10 |
| 308 | Mo 43 | −0.0030 −0.0198 −0.0000 | 10.79 | 53.641 | 10 |
| 309 | Mo 43 | −0.0041 −0.0055 −0.0188 | 8.32 | 42.619 | 10 |
| 310 | Mo 44 | −0.0200 0.0001 0.0000 | 6.70 | 34.268 | 10 |
| 311 | Mo 44 | −0.0030 −0.0198 −0.0000 | 10.74 | 53.279 | 10 |
| 312 | Mo 44 | −0.0041 −0.0055 −0.0188 | 10.42 | 50.865 | 10 |
| 313 | Mo 45 | −0.0200 0.0001 0.0000 | 11.62 | 56.915 | 10 |
| 314 | Mo 45 | −0.0030 −0.0198 −0.0000 | 6.76 | 34.107 | 10 |
| 315 | Mo 45 | −0.0041 −0.0055 −0.0188 | 8.46 | 43.099 | 10 |
| 316 | Mo 46 | −0.0200 0.0001 0.0000 | 11.52 | 57.288 | 10 |
| 317 | Mo 46 | −0.0030 −0.0198 −0.0000 | 6.72 | 34.048 | 10 |
| 318 | Mo 46 | −0.0041 −0.0055 −0.0188 | 10.27 | 50.245 | 10 |
| 319 | Mo 47 | −0.0200 0.0001 0.0000 | 6.85 | 34.716 | 10 |
| 320 | Mo 47 | −0.0030 −0.0198 −0.0000 | 10.66 | 53.173 | 10 |
| 321 | Mo 47 | −0.0041 −0.0055 −0.0188 | 8.23 | 42.501 | 10 |
| 322 | Mo 48 | −0.0200 0.0001 0.0000 | 6.87 | 34.315 | 10 |
| 323 | Mo 48 | −0.0030 −0.0198 −0.0000 | 10.66 | 53.596 | 10 |
| 324 | Mo 48 | −0.0041 −0.0055 −0.0188 | 10.39 | 50.884 | 10 |
| 325 | Xe 49 | −0.0200 0.0001 0.0000 | 0.29 | 1.513 | 10 |
| 326 | Xe 49 | −0.0030 −0.0198 −0.0000 | 0.03 | 0.662 | 10 |
| 327 | Xe 49 | −0.0041 −0.0055 −0.0188 | 0.20 | 0.701 | 10 |
| 328 | Xe 50 | −0.0200 0.0001 0.0000 | 0.39 | 1.543 | 10 |
| 329 | Xe 50 | −0.0030 −0.0198 −0.0000 | 0.30 | 0.667 | 10 |
| 330 | Xe 50 | −0.0041 −0.0055 −0.0188 | 0.10 | 0.709 | 10 |
| 331 | Xe 51 | −0.0200 0.0001 0.0000 | 0.38 | 1.461 | 10 |
| 332 | Xe 51 | −0.0030 −0.0198 −0.0000 | 0.11 | 0.619 | 10 |
| 333 | Xe 51 | −0.0041 −0.0055 −0.0188 | 0.06 | 0.859 | 10 |
| 334 | Xe 52 | −0.0200 0.0001 0.0000 | 0.19 | 1.486 | 10 |
| 335 | Xe 52 | −0.0030 −0.0198 −0.0000 | 0.19 | 0.693 | 10 |
| 336 | Xe 52 | −0.0041 −0.0055 −0.0188 | 0.14 | 0.863 | 10 |
| 337 | Xe 53 | −0.0200 0.0001 0.0000 | 0.34 | 1.502 | 10 |
| 338 | Xe 53 | −0.0030 −0.0198 −0.0000 | 0.01 | 0.703 | 10 |
| 339 | Xe 53 | −0.0041 −0.0055 −0.0188 | 0.35 | 0.634 | 10 |
| 340 | Xe 54 | −0.0200 0.0001 0.0000 | 0.22 | 1.489 | 10 |
| 341 | Xe 54 | −0.0030 −0.0198 −0.0000 | 0.10 | 0.657 | 10 |
| 342 | Xe 54 | −0.0041 −0.0055 −0.0188 | 0.13 | 0.696 | 10 |
| 343 | Xe 55 | −0.0200 0.0001 0.0000 | 0.31 | 1.473 | 10 |
| 344 | Xe 55 | −0.0030 −0.0198 −0.0000 | 0.00 | 0.718 | 10 |
| 345 | Xe 55 | −0.0041 −0.0055 −0.0188 | 0.04 | 0.790 | 10 |
| 346 | Xe 56 | −0.0200 0.0001 0.0000 | 0.25 | 1.559 | 10 |
| 347 | Xe 56 | −0.0030 −0.0198 −0.0000 | 0.10 | 0.624 | 10 |
| 348 | Xe 56 | −0.0041 −0.0055 −0.0188 | 0.19 | 0.534 | 10 |
| 349 | Xe 57 | −0.0200 0.0001 0.0000 | 0.28 | 1.516 | 10 |
| 350 | Xe 57 | −0.0030 −0.0198 −0.0000 | 0.15 | 0.738 | 10 |
| 351 | Xe 57 | −0.0041 −0.0055 −0.0188 | 0.07 | 0.733 | 10 |
| 352 | Xe 58 | −0.0200 0.0001 0.0000 | 0.20 | 1.488 | 10 |
| 353 | Xe 58 | −0.0030 −0.0198 −0.0000 | 0.13 | 0.692 | 10 |
| 354 | Xe 58 | −0.0041 −0.0055 −0.0188 | −0.15 | 0.638 | 10 |
| 355 | Xe 59 | −0.0200 0.0001 0.0000 | 0.39 | 1.577 | 10 |
| 356 | Xe 59 | −0.0030 −0.0198 −0.0000 | 0.10 | 0.654 | 10 |
| 357 | Xe 59 | −0.0041 −0.0055 −0.0188 | 0.02 | 0.616 | 10 |
| 358 | Xe 60 | −0.0200 0.0001 0.0000 | 0.33 | 1.474 | 10 |
| 359 | Xe 60 | −0.0030 −0.0198 −0.0000 | 0.24 | 0.642 | 10 |
| 360 | Xe 60 | −0.0041 −0.0055 −0.0188 | 0.28 | 0.793 | 10 |

## The run that the report quotes

```
DAV:   4    -0.906747427788E+03   -0.50952E-02   -0.10902E-01  7040   0.132E+00    0.578E-01
DAV:   5    -0.906748261448E+03   -0.83366E-03   -0.93472E-03  7176   0.552E-01    0.187E-01
DAV:   6    -0.906748220067E+03    0.41381E-04   -0.22262E-03  7088   0.209E-01    0.749E-02
DAV:   7    -0.906748216478E+03    0.35896E-05   -0.30911E-04  7384   0.983E-02    0.383E-02
DAV:   8    -0.906748217891E+03   -0.14138E-05   -0.51069E-05  7216   0.435E-02    0.210E-02
DAV:   9    -0.906748213526E+03    0.43659E-05   -0.15155E-05  6184   0.197E-02    0.777E-03
DAV:  10    -0.906748212021E+03    0.15047E-05   -0.37561E-06  3912   0.111E-02
   1 F= -.90674821E+03 E0= -.90674821E+03  d E =-.637452E-63
```

```
  FREE ENERGIE OF THE ION-ELECTRON SYSTEM (eV)
  ---------------------------------------------------
  free  energy   TOTEN  =      -906.74821202 eV

  energy  without entropy=     -906.74821202  energy(sigma->0) =     -906.74821202
 POSITION                                       TOTAL-FORCE (eV/Angst)
 -----------------------------------------------------------------------------------
      6.61370      4.39366      7.13018         0.010945      0.016042     -0.015825
      8.92064      2.49217      7.22257        -0.003988      0.009716      0.004653
      9.14007     12.71176      9.24153        -0.001965     -0.000660      0.017368
      5.10786      3.27168      5.10319         0.004948     -0.017919     -0.010362
      9.11601      5.51877      7.22034         0.009163      0.019403      0.057185
      6.79807      7.42182      7.10648         0.044661      0.001566     -0.034942
      6.03951      6.19893      9.48722         0.022921     -0.017768      0.015826
      8.37701      4.29956      4.84349         0.010735     -0.008049     -0.003796
      5.56153      3.45359      9.53592        -0.018045      0.007429      0.017827
      7.86313      1.53658      4.82072        -0.010630      0.001923     -0.007785
      8.28857      3.85717      9.24742        -0.009739      0.003432      0.014003
      5.96876      5.75599      5.10683         0.046511      0.004745     -0.017907
      9.78133      8.16727      7.11309        -0.057218      0.021732     -0.003755
      4.28531      6.30475      7.20712         0.035000     -0.033646     -0.047888
      2.79288      5.17951      9.22162        -0.048640      0.019803     -0.016716
      8.27607      7.04088      5.09889         0.009850     -0.011402     -0.006318
      4.48600      9.31892      7.22358        -0.005702      0.011360     -0.008846
      9.97597     11.19102      7.11637         0.004181      0.001841     -0.008950
      9.23472      9.96876      9.49236         0.007537     -0.017592      0.009692
      3.73564      8.11454      4.82573         0.004698     -0.008007     -0.010921
      8.72568      7.21476      9.51181        -0.643037      0.147331      0.505510
      3.24604      5.35180      4.80354        -0.031912      0.009836     -0.027939
      3.64888      7.67117      9.23567        -0.281828     -0.149059     -0.163377
      9.14501      9.53456      5.08812        -0.003384     -0.003807     -0.012513
      5.14805     11.97729      7.13127         0.001682      0.006468     -0.009465
      7.47242     10.06710      7.20830         0.005096      0.006167      0.002218
      5.97286      8.94213      9.22824         0.014959      0.019478      0.006958
      3.65767     10.85329      5.12049         0.001518     -0.009604     -0.011020
      7.65973     13.09788      7.23438         0.006870      0.004118      0.010570
      3.62500      3.65006      7.11193         0.003183     -0.005689     -0.012234
      4.61222     13.78770      9.51097         0.015419     -0.021945      0.024313
      6.90536     11.87414      4.85631        -0.000541     -0.008555     -0.006287
      4.10515     11.01587      9.53002        -0.008126      0.005910      0.009989
      6.41625      9.12454      4.80688        -0.013663      0.003804     -0.011297
      6.82984     11.42767      9.23103         0.000579      0.004680      0.006170
      2.78539      1.99970      5.10743        -0.007943     -0.000607     -0.011155
      6.81953      3.12659      8.49647         0.005415     -0.010779     -0.026998
      4.49798      5.02660      5.85040        -0.012955      0.037147      0.082507
      2.32602      3.60903      8.46358         0.028921      0.028353     -0.002878
      7.81578      5.47649      5.87739        -0.106820     -0.008324     -0.054695
      9.97174      6.89720      8.47918         1.149024     -0.060840     -0.321482
      7.67857      8.80047      5.84226        -0.009128      0.013231      0.016682
      5.49743      7.38233      8.45104        -0.187917     -0.014627      0.043454
      3.18391      9.28271      5.87480         0.016120      0.011351      0.018852
      5.36013     10.69677      8.48444         0.005321     -0.019047      0.000018
      3.04884     12.60710      5.86124         0.009491     -0.003249      0.014815
      8.67621     11.14887      8.46098        -0.010009      0.015892     -0.016518
      4.63492      1.71324      5.88597        -0.000688      0.004731      0.013232
      3.67088      3.18604      1.83490         0.000188     -0.004077      0.004038
      7.10770      5.00103     12.56088         0.003891      0.006961     -0.004074
      3.20372      5.02517     12.55592         0.004471     -0.001445     -0.006193
      7.57073      3.13449      1.72331        -0.004491      0.003985     -0.001987
      5.65277      6.98361      1.85728         0.001495     -0.005961      0.013083
      4.88995      8.82892     12.53550        -0.003682     -0.001135      0.001139
      8.78691      8.81892     12.68159         0.000534     -0.006756     -0.002313
      1.75592      6.95432      1.83359        -0.002953     -0.000801      0.005302
      7.62657     10.67063      1.74132        -0.000771      0.000448     -0.004500
      6.81417     12.59992     12.51186        -0.005039      0.000053     -0.013542
     10.71081     12.57085     12.48541         0.003699     -0.002658     -0.005371
      3.71236     10.72225      1.74322         0.001788      0.005070      0.004444
 -----------------------------------------------------------------------------------
    total drift:                               -0.003772     -0.003164     -0.002011
```

## Frequencies at the wave vectors that the supercell holds, in THz

Further known sources of error: the phonons' missing dipole–dipole term.
